# More states and competing phases in DFT: Sc2SnI8

DFT here is VASP in r²SCAN+rVV10.

S8, as DFT relaxed it:
P1; a 7.380, b 14.362, c 17.127, α 81.4, β 90.0, γ 75.2
Sc 0.276 0.500 0.023
Sc 0.190 0.001 0.086
Sc 0.691 0.003 0.484
Sc 0.776 0.503 0.421
Sc 0.692 0.001 0.725
Sc 0.772 0.501 0.663
Sc 0.272 0.501 0.782
Sc 0.192 0.001 0.844
Sn 0.191 0.002 0.359
Sn 0.277 0.501 0.296
Sn 0.777 0.501 0.148
Sn 0.690 0.000 0.211
I 0.363 0.629 0.125
I 0.974 0.131 0.187
I 0.864 0.632 0.287
I 0.477 0.132 0.350
I 0.431 0.880 0.745
I 0.154 0.380 0.682
I 0.929 0.880 0.855
I 0.654 0.379 0.793
I 0.185 0.378 0.919
I 0.402 0.879 0.980
I 0.979 0.123 0.950
I 0.895 0.623 0.010
I 0.955 0.122 0.469
I 0.395 0.625 0.403
I 0.682 0.381 0.556
I 0.903 0.880 0.619
I 0.658 0.380 0.039
I 0.929 0.879 0.103
I 0.157 0.382 0.436
I 0.431 0.881 0.497
I 0.479 0.125 0.590
I 0.866 0.623 0.528
I 0.454 0.120 0.072
I 0.367 0.622 0.888
I 0.403 0.871 0.220
I 0.192 0.371 0.158
I 0.889 0.620 0.765
I 0.456 0.121 0.826
I 0.389 0.622 0.652
I 0.957 0.121 0.714
I 0.908 0.873 0.384
I 0.693 0.373 0.320
Sc has 6 I at 2.88–2.91 Å; Sn has 6 I at 2.99–3.40 Å.

The relaxation of S8 on the coarser k-mesh, printed by the script:
step    energy/eV  volume/Å³  force/(eV/Å)  pressure/GPa  cycles
   1  -1036.63178   1688.383        0.1203         0.715      13
   2  -1036.68115   1722.366        0.1145         0.429      15
   3  -1036.72443   1734.162        0.0088         0.003      12

VASP's OSZICAR for S8, on the final 3×2×2 k-mesh:
       N       E                     dE             d eps       ncg     rms          rms(c)
DAV:   1    -0.103697971118E+04   -0.10370E+04   -0.10664E+01  6512   0.142E+01    0.663E+00
DAV:   2    -0.103667613108E+04    0.30358E+00   -0.15288E+00  7544   0.843E+00    0.434E+00
DAV:   3    -0.103672086127E+04   -0.44730E-01   -0.24994E-01  7552   0.332E+00    0.224E+00
DAV:   4    -0.103672815837E+04   -0.72971E-02   -0.37908E-02  7544   0.137E+00    0.459E-01
DAV:   5    -0.103672786130E+04    0.29708E-03   -0.67688E-03  7528   0.676E-01    0.203E-01
DAV:   6    -0.103672771974E+04    0.14156E-03   -0.12843E-03  7224   0.277E-01    0.174E-01
DAV:   7    -0.103672720843E+04    0.51131E-03   -0.66740E-04  6840   0.146E-01    0.232E-02
DAV:   8    -0.103672720798E+04    0.44452E-06   -0.55997E-05  3784   0.731E-02
   1 F= -.10367272E+04 E0= -.10367272E+04  d E =-.394481E-38

S9, as DFT relaxed it:
P1; a 7.380, b 13.945, c 17.124, α 98.9, β 90.0, γ 95.2
Sc 0.126 0.030 0.248
Sc 0.373 0.531 0.186
Sc 0.626 0.030 0.129
Sc 0.873 0.530 0.067
Sc 0.372 0.532 0.427
Sc 0.125 0.031 0.490
Sc 0.871 0.530 0.825
Sc 0.623 0.030 0.887
Sn 0.371 0.530 0.700
Sn 0.122 0.029 0.763
Sn 0.871 0.531 0.552
Sn 0.625 0.032 0.615
I 0.755 0.908 0.992
I 0.200 0.403 0.529
I 0.253 0.902 0.591
I 0.697 0.400 0.691
I 0.283 0.909 0.118
I 0.676 0.411 0.168
I 0.783 0.909 0.229
I 0.175 0.409 0.056
I 0.045 0.652 0.961
I 0.994 0.152 0.384
I 0.544 0.654 0.323
I 0.493 0.152 0.023
I 0.671 0.409 0.414
I 0.282 0.908 0.871
I 0.169 0.407 0.807
I 0.784 0.910 0.476
I 0.999 0.161 0.624
I 0.544 0.661 0.562
I 0.491 0.160 0.787
I 0.043 0.660 0.724
I 0.200 0.409 0.292
I 0.256 0.909 0.354
I 0.700 0.408 0.931
I 0.748 0.901 0.753
I 0.069 0.651 0.443
I 0.964 0.151 0.901
I 0.569 0.649 0.841
I 0.467 0.153 0.507
I 0.070 0.651 0.197
I 0.470 0.151 0.259
I 0.569 0.650 0.086
I 0.968 0.151 0.148
Sc has 6 I at 2.88–2.91 Å; Sn has 6 I at 2.99–3.40 Å.

The relaxation of S9 on the coarser k-mesh, printed by the script:
step    energy/eV  volume/Å³  force/(eV/Å)  pressure/GPa  cycles
   1  -1036.63366   1688.315        0.1192         0.716      14
   2   -1036.6842   1722.297        0.1141         0.418      12
   3  -1036.72781   1733.623        0.0144         0.017      12

VASP's OSZICAR for S9, on the final 3×2×2 k-mesh:
       N       E                     dE             d eps       ncg     rms          rms(c)
DAV:   1    -0.103698024258E+04   -0.10370E+04   -0.10592E+01  6560   0.142E+01    0.662E+00
DAV:   2    -0.103667505164E+04    0.30519E+00   -0.15116E+00  7532   0.828E+00    0.432E+00
DAV:   3    -0.103671967737E+04   -0.44626E-01   -0.24776E-01  7552   0.332E+00    0.226E+00
DAV:   4    -0.103672708892E+04   -0.74115E-02   -0.38914E-02  7532   0.135E+00    0.453E-01
DAV:   5    -0.103672674649E+04    0.34243E-03   -0.71497E-03  7536   0.677E-01    0.204E-01
DAV:   6    -0.103672664163E+04    0.10486E-03   -0.12564E-03  7164   0.269E-01    0.188E-01
DAV:   7    -0.103672616047E+04    0.48116E-03   -0.59773E-04  6816   0.144E-01    0.233E-02
DAV:   8    -0.103672607521E+04    0.85263E-04   -0.65379E-05  3816   0.694E-02    0.253E-02
DAV:   9    -0.103672604264E+04    0.32569E-04   -0.13127E-05  3160   0.407E-02    0.985E-03
DAV:  10    -0.103672602090E+04    0.21742E-04   -0.90631E-06  3120   0.467E-02    0.786E-03
DAV:  11    -0.103672601748E+04    0.34120E-05   -0.66850E-06  3136   0.296E-02
   1 F= -.10367260E+04 E0= -.10367260E+04  d E =-.279453E-33

S10, as DFT relaxed it:
P-1; a 7.384, b 13.987, c 17.144, α 81.0, β 89.8, γ 84.6
Sc 2i 0.124 0.750 0.590
Sc 2i 0.123 0.747 0.832
Sc 2i 0.626 0.750 0.472
Sc 2i 0.629 0.753 0.230
Sn 2i 0.624 0.748 0.957
Sn 2i 0.130 0.753 0.106
I 2i 0.195 0.375 0.871
I 2i 0.426 0.870 0.572
I 2i 0.824 0.628 0.601
I 2i 0.951 0.871 0.697
I 2i 0.324 0.630 0.490
I 2i 0.669 0.370 0.758
I 2i 0.459 0.882 0.096
I 2i 0.927 0.871 0.461
I 2i 0.930 0.872 0.215
I 2i 0.295 0.619 0.967
I 2i 0.455 0.874 0.335
I 2i 0.799 0.630 0.366
I 2i 0.949 0.878 0.933
I 2i 0.577 0.133 0.182
I 2i 0.176 0.374 0.150
I 2i 0.703 0.373 0.274
Sc has 6 I at 2.88–2.91 Å; Sn has 6 I at 2.99–3.41 Å.

The relaxation of S10 on the coarser k-mesh, printed by the script:
step    energy/eV  volume/Å³  force/(eV/Å)  pressure/GPa  cycles
   1  -1036.60614    1691.36        0.1145         0.728      12
   2  -1036.66212   1725.404        0.1129         0.441      12
   3  -1036.70381   1740.764        0.0188        -0.013      12

VASP's OSZICAR for S10, on the final 3×2×2 k-mesh:
       N       E                     dE             d eps       ncg     rms          rms(c)
DAV:   1    -0.103696152024E+04   -0.10370E+04   -0.10727E+01  6488   0.144E+01    0.665E+00
DAV:   2    -0.103664764304E+04    0.31388E+00   -0.14986E+00  7552   0.849E+00    0.427E+00
DAV:   3    -0.103669233017E+04   -0.44687E-01   -0.24339E-01  7544   0.333E+00    0.218E+00
DAV:   4    -0.103669955059E+04   -0.72204E-02   -0.36753E-02  7544   0.130E+00    0.463E-01
DAV:   5    -0.103669935943E+04    0.19116E-03   -0.64214E-03  7552   0.645E-01    0.198E-01
DAV:   6    -0.103669918801E+04    0.17142E-03   -0.11405E-03  7112   0.267E-01    0.162E-01
DAV:   7    -0.103669869271E+04    0.49529E-03   -0.63546E-04  6856   0.141E-01    0.239E-02
DAV:   8    -0.103669871119E+04   -0.18477E-04   -0.43651E-05  3592   0.708E-02    0.114E-02
DAV:   9    -0.103669866538E+04    0.45804E-04   -0.86905E-06  3132   0.343E-02    0.301E-03
DAV:  10    -0.103669864518E+04    0.20208E-04   -0.66238E-06  3136   0.413E-02    0.996E-04
DAV:  11    -0.103669864241E+04    0.27629E-05   -0.52542E-06  3132   0.267E-02
   1 F= -.10366986E+04 E0= -.10366986E+04  d E =-.921616E-39

S12, as DFT relaxed it:
P-1; a 7.384, b 14.361, c 17.122, α 107.4, β 90.0, γ 90.2
Sc 2i 0.502 0.750 0.565
Sc 2i 0.500 0.750 0.324
Sc 2i 0.002 0.750 0.684
Sc 2i 0.996 0.749 0.926
Sn 2i 0.999 0.748 0.199
Sn 2i 0.496 0.748 0.051
I 2i 0.156 0.381 0.990
I 2i 0.178 0.870 0.598
I 2i 0.314 0.626 0.897
I 2i 0.654 0.872 0.474
I 2i 0.148 0.877 0.076
I 2i 0.819 0.628 0.293
I 2i 0.680 0.871 0.711
I 2i 0.676 0.870 0.959
I 2i 0.349 0.627 0.414
I 2i 0.824 0.629 0.539
I 2i 0.153 0.871 0.837
I 2i 0.349 0.619 0.175
I 2i 0.649 0.877 0.237
I 2i 0.677 0.371 0.350
I 2i 0.153 0.372 0.226
I 2i 0.179 0.870 0.352
Sc has 6 I at 2.88–2.91 Å; Sn has 6 I at 2.99–3.41 Å.

The relaxation of S12 on the coarser k-mesh, printed by the script:
step    energy/eV  volume/Å³  force/(eV/Å)  pressure/GPa  cycles
   1  -1036.65898   1687.068        0.1165         0.702      13
   2   -1036.7061   1721.022        0.1149         0.428      18
   3  -1036.74663   1732.319         0.019         -0.01      12

VASP's OSZICAR for S12, on the final 3×2×2 k-mesh:
       N       E                     dE             d eps       ncg     rms          rms(c)
DAV:   1    -0.103700756504E+04   -0.10370E+04   -0.10680E+01  6544   0.143E+01    0.666E+00
DAV:   2    -0.103668801189E+04    0.31955E+00   -0.16047E+00  7536   0.861E+00    0.438E+00
DAV:   3    -0.103673323857E+04   -0.45227E-01   -0.25919E-01  7552   0.343E+00    0.238E+00
DAV:   4    -0.103674083999E+04   -0.76014E-02   -0.45593E-02  7552   0.142E+00    0.443E-01
DAV:   5    -0.103674053235E+04    0.30764E-03   -0.89358E-03  7552   0.730E-01    0.223E-01
DAV:   6    -0.103674050920E+04    0.23153E-04   -0.15679E-03  7168   0.301E-01    0.230E-01
DAV:   7    -0.103674022741E+04    0.28179E-03   -0.39290E-04  6424   0.139E-01    0.768E-02
DAV:   8    -0.103673985436E+04    0.37305E-03   -0.32831E-04  5336   0.111E-01    0.756E-02
DAV:   9    -0.103673983125E+04    0.23110E-04   -0.10830E-04  4560   0.654E-02    0.654E-02
DAV:  10    -0.103673983455E+04   -0.33024E-05   -0.89132E-06  3136   0.443E-02
   1 F= -.10367398E+04 E0= -.10367398E+04  d E =-.182629E-44

S13, as DFT relaxed it:
P1; a 7.381, b 15.633, c 17.133, α 65.5, β 89.9, γ 76.4
Sc 0.294 0.998 0.854
Sc 0.375 0.499 0.918
Sc 0.877 0.501 0.315
Sc 0.793 0.000 0.251
Sc 0.875 0.500 0.557
Sc 0.795 0.001 0.492
Sc 0.295 0.001 0.611
Sc 0.375 0.499 0.676
Sn 0.374 0.505 0.189
Sn 0.294 0.999 0.127
Sn 0.793 0.998 0.979
Sn 0.875 0.500 0.042
I 0.380 0.127 0.923
I 0.157 0.630 0.984
I 0.880 0.127 0.083
I 0.666 0.631 0.148
I 0.613 0.379 0.606
I 0.178 0.882 0.539
I 0.111 0.380 0.717
I 0.678 0.879 0.653
I 0.201 0.879 0.777
I 0.588 0.377 0.844
I 0.637 0.619 0.874
I 0.914 0.120 0.811
I 0.137 0.623 0.269
I 0.411 0.121 0.203
I 0.700 0.880 0.418
I 0.088 0.380 0.481
I 0.674 0.876 0.902
I 0.116 0.376 0.967
I 0.173 0.878 0.296
I 0.615 0.382 0.357
I 0.663 0.622 0.390
I 0.881 0.124 0.324
I 0.163 0.620 0.752
I 0.387 0.121 0.688
I 0.584 0.374 0.085
I 0.207 0.868 0.021
I 0.913 0.121 0.562
I 0.636 0.621 0.626
I 0.414 0.123 0.452
I 0.138 0.621 0.516
I 0.094 0.372 0.246
I 0.707 0.871 0.183
Sc has 6 I at 2.88–2.91 Å; Sn has 6 I at 2.99–3.41 Å.

The relaxation of S13 on the coarser k-mesh, printed by the script:
step    energy/eV  volume/Å³  force/(eV/Å)  pressure/GPa  cycles
   1  -1036.61042   1690.122        0.1207         0.717      13
   2  -1036.66495   1724.139        0.1184         0.426      15
   3  -1036.70592   1738.251        0.0089         0.011      12

VASP's OSZICAR for S13, on the final 3×2×2 k-mesh:
       N       E                     dE             d eps       ncg     rms          rms(c)
DAV:   1    -0.103702602969E+04   -0.10370E+04   -0.10788E+01  6568   0.147E+01    0.673E+00
DAV:   2    -0.103666351011E+04    0.36252E+00   -0.15640E+00  7552   0.865E+00    0.432E+00
DAV:   3    -0.103671004333E+04   -0.46533E-01   -0.25903E-01  7532   0.323E+00    0.229E+00
DAV:   4    -0.103671736288E+04   -0.73196E-02   -0.39362E-02  7512   0.136E+00    0.463E-01
DAV:   5    -0.103671701103E+04    0.35185E-03   -0.84513E-03  7540   0.679E-01    0.198E-01
DAV:   6    -0.103671689232E+04    0.11871E-03   -0.13238E-03  7072   0.283E-01    0.183E-01
DAV:   7    -0.103671640574E+04    0.48658E-03   -0.68957E-04  7024   0.151E-01    0.261E-02
DAV:   8    -0.103671633736E+04    0.68379E-04   -0.57546E-05  3720   0.736E-02    0.258E-02
DAV:   9    -0.103671630964E+04    0.27729E-04   -0.14082E-05  3160   0.439E-02    0.993E-03
DAV:  10    -0.103671627426E+04    0.35372E-04   -0.99792E-06  3136   0.491E-02    0.712E-03
DAV:  11    -0.103671627192E+04    0.23463E-05   -0.73529E-06  3136   0.319E-02
   1 F= -.10367163E+04 E0= -.10367163E+04  d E =-.998324E-42

S14, as DFT relaxed it:
P21; a 7.391, b 13.742, c 17.118, α 90.0, β 90.0, γ 90.0
Sc 2a 0.415 0.034 0.441
Sc 2a 0.085 0.534 0.441
Sc 2a 0.083 0.536 0.199
Sc 2a 0.418 0.036 0.199
Sn 2a 0.082 0.535 0.925
Sn 2a 0.418 0.035 0.926
I 2a 0.768 0.907 0.919
I 2a 0.269 0.907 0.081
I 2a 0.236 0.913 0.555
I 2a 0.736 0.913 0.445
I 2a 0.433 0.658 0.680
I 2a 0.933 0.658 0.320
I 2a 0.763 0.414 0.198
I 2a 0.263 0.414 0.802
I 2a 0.568 0.165 0.081
I 2a 0.932 0.665 0.081
I 2a 0.232 0.412 0.319
I 2a 0.268 0.912 0.319
I 2a 0.405 0.654 0.199
I 2a 0.904 0.654 0.801
I 2a 0.409 0.654 0.444
I 2a 0.091 0.154 0.444
Sc has 6 I at 2.88–2.91 Å; Sn has 6 I at 2.99–3.40 Å.

The relaxation of S14 on the coarser k-mesh, printed by the script:
step    energy/eV  volume/Å³  force/(eV/Å)  pressure/GPa  cycles
   1  -1036.60919   1688.442         0.122         0.725      13
   2  -1036.66137   1722.426        0.1206         0.461      12
   3  -1036.70572   1738.669        0.0154        -0.038      12

VASP's OSZICAR for S14, on the final 3×2×2 k-mesh:
       N       E                     dE             d eps       ncg     rms          rms(c)
DAV:   1    -0.103695511975E+04   -0.10370E+04   -0.10594E+01  6624   0.139E+01    0.661E+00
DAV:   2    -0.103667011216E+04    0.28501E+00   -0.14738E+00  7544   0.811E+00    0.434E+00
DAV:   3    -0.103671316168E+04   -0.43050E-01   -0.24158E-01  7536   0.329E+00    0.221E+00
DAV:   4    -0.103672015963E+04   -0.69980E-02   -0.37566E-02  7528   0.132E+00    0.458E-01
DAV:   5    -0.103671993457E+04    0.22507E-03   -0.63019E-03  7512   0.669E-01    0.213E-01
DAV:   6    -0.103671979666E+04    0.13790E-03   -0.13322E-03  7208   0.271E-01    0.175E-01
DAV:   7    -0.103671928321E+04    0.51345E-03   -0.66710E-04  6824   0.147E-01    0.213E-02
DAV:   8    -0.103671930217E+04   -0.18962E-04   -0.67773E-05  3968   0.727E-02    0.128E-02
DAV:   9    -0.103671927119E+04    0.30982E-04   -0.10820E-05  3216   0.383E-02    0.431E-03
DAV:  10    -0.103671923813E+04    0.33060E-04   -0.70849E-06  3160   0.353E-02    0.122E-03
DAV:  11    -0.103671923739E+04    0.74075E-06   -0.51754E-06  3136   0.297E-02
   1 F= -.10367192E+04 E0= -.10367192E+04  d E =-.437501E-30

S1523, as DFT relaxed it:
P1; a 7.264, b 8.441, c 14.796, α 76.1, β 86.8, γ 73.6
Sc 0.269 0.228 0.369
Sc 0.312 0.939 0.997
Sc 0.314 0.823 0.685
Sc 0.302 0.443 0.002
Sn 0.355 0.330 0.657
Sn 0.287 0.737 0.354
I 0.123 0.043 0.812
I 0.462 0.315 0.190
I 0.628 0.969 0.689
I 0.982 0.541 0.332
I 0.100 0.160 0.557
I 0.534 0.355 0.458
I 0.556 0.164 0.931
I 0.045 0.735 0.055
I 0.129 0.580 0.813
I 0.509 0.826 0.167
I 0.636 0.526 0.681
I 0.005 0.084 0.306
I 0.105 0.711 0.557
I 0.551 0.906 0.426
I 0.567 0.645 0.940
I 0.036 0.240 0.036
Sc has 6 I at 2.78–3.06 Å; Sn has 6 or 7 I at 3.01–3.63 Å.

The relaxation of S1523 on the coarser k-mesh, printed by the script:
step   energy/eV  volume/Å³  force/(eV/Å)  pressure/GPa  cycles
   1  -517.15469    818.831        0.1609         0.882      13
   2  -517.18946    835.305        0.1585         0.548      12
   3  -517.21794    844.347        0.0178             0      12

VASP's OSZICAR for S1523, on the final 4×3×2 k-mesh:
       N       E                     dE             d eps       ncg     rms          rms(c)
DAV:   1    -0.517254835495E+03   -0.51725E+03   -0.58577E+00  5912   0.117E+01    0.433E+00
DAV:   2    -0.517276208854E+03   -0.21373E-01   -0.51203E-01  6488   0.507E+00    0.321E+00
DAV:   3    -0.517282314204E+03   -0.61054E-02   -0.73441E-02  6368   0.201E+00    0.100E+00
DAV:   4    -0.517283954863E+03   -0.16407E-02   -0.23403E-02  6344   0.722E-01    0.316E-01
DAV:   5    -0.517283843006E+03    0.11186E-03   -0.27611E-03  6272   0.304E-01    0.351E-01
DAV:   6    -0.517283872220E+03   -0.29213E-04   -0.18978E-04  5672   0.928E-02    0.362E-01
DAV:   7    -0.517283785028E+03    0.87191E-04   -0.44874E-05  4232   0.411E-02    0.321E-01
DAV:   8    -0.517283631054E+03    0.15397E-03   -0.13610E-03  5040   0.120E-01    0.164E-01
DAV:   9    -0.517283546679E+03    0.84375E-04   -0.46345E-04  5152   0.890E-02    0.164E-01
DAV:  10    -0.517283522067E+03    0.24612E-04   -0.35592E-05  4016   0.350E-02    0.142E-01
DAV:  11    -0.517283502275E+03    0.19792E-04   -0.47092E-06  2920   0.336E-02    0.125E-01
DAV:  12    -0.517283421593E+03    0.80682E-04   -0.12434E-04  4560   0.432E-02    0.521E-02
DAV:  13    -0.517283428128E+03   -0.65355E-05   -0.31774E-05  3944   0.307E-02
   1 F= -.51728343E+03 E0= -.51728343E+03  d E =-.575947E-50
